# Inelastic neutron scattering: In2Ni3Si3, polymorph S4

The nominal charges in In2Ni3Si3 are In +3, Ni +2 and Si -4.

Inelastic neutron scattering of polymorph S4: peaks of a powder's coherent one-phonon spectrum at 20 K, from the learned potential's phonons, averaged over Q from 2 to 10 1/Å
A peak is a bin, 0.69 meV wide, that stands over three combined standard errors above the dip between it and any higher one. The search starts after the first bin that lies wholly above 0.1 THz, and at most the ten highest are listed.
| Energy (meV) | THz | S (fm² per meV and atom) | Standard error of S over ten batches of directions |
| --- | --- | --- | --- |
| 1.7 | 0.41 | 0.1107 | ±0.0068 |
| 9.3 | 2.24 | 0.1440 | ±0.0031 |
| 12.7 | 3.07 | 0.1839 | ±0.0070 |
| 15.4 | 3.73 | 0.1913 | ±0.0047 |
| 17.5 | 4.23 | 0.1364 | ±0.0026 |
| 25.7 | 6.22 | 0.1035 | ±0.0023 |
| 29.2 | 7.05 | 0.0668 | ±0.0024 |
| 31.9 | 7.72 | 0.0676 | ±0.0016 |
| 34.7 | 8.38 | 0.0672 | ±0.0021 |
| 44.3 | 10.71 | 0.0499 | ±0.0017 |

Limits and warnings
The bars cover the sampling alone. Incoherent scattering, absorption, scattering by several phonons and the modes' widths are left out, as is which Q and E an instrument can reach.
For these phonons DFT's structure of S4 was relaxed afresh in the learned potential, which changed it by 0.2% in volume and up to 0.53 Å in an atom's place. The phonons are those of the result, which can differ from the search's structure too.
With the force constants interpolated between the supercell's own wave vectors, S4 has imaginary modes down to 0.20i THz, which are left out of any sum that meets them. At q = (1/2, 0, −1/4) in the conventional cell's reciprocal axes, interpolation gives 0.20i THz, and a supercell that holds that wave vector gives 0.19i THz. So the potential has a weak instability there, and values that hang on the lowest modes are unsure.
In S4 40% of the rms force at 600 K isn't harmonic, so its values at that temperature and above are rough.
For In in S4 48% of the rms force isn't harmonic at 300 K, so that element's motion is rough from there.
No separate long-range electric term is added to the phonons, so the splitting of longitudinal from transverse optical modes is missing at Γ and rough near it.
Neutrons are strongly absorbed by natural In, and that absorption is left out.

Wall time and hardware
The phonons, the pair distributions and the neutron spectra together, in the learned potential, for S4 (64 atoms in the cell): 136 s on one H100 and 20 CPU cores, both shared with up to five other calculations.
